# A search for the whole electrode reaction for F1-1: CoRe6Au

Its self-consistent runs, the preliminary ones and those for corrections included. Energies and band edges depend on the cutoff and k-points, and different programs and functionals share no zero
| Program | Functional | Cutoff (eV) | Cell | Å³/atom | k-points | Energy (eV) | Pressure (GPa) | Largest force (eV/Å) |
| --- | --- | --- | --- | --- | --- | --- | --- | --- |
| VASP | r2scan+rvv10 (spin) | 500 | Co2Re6 | 13.645 | 12 | −350.87484 |  | 0.1345 |
| VASP | r2scan+rvv10 (spin) | 600 | Co2Re6 | 13.424 | 12 | −351.04934 | −0.099 | 0.0003 |
| VASP | r2scan+rvv10 | 500 | Co2Re6 | 13.424 | 35 | −350.93971 |  | 0.0407 |
| VASP | r2scan+rvv10 (spin) | 500 | Co2Re6 | 13.424 | 35 | −350.93971 |  | 0.0325 |
| VASP | r2scan+rvv10 (spin) | 500 | Co2Re6 | 13.424 | 35 | −350.93977 |  | 0.0294 |
| VASP | r2scan+rvv10 (spin) | 500 | Co2Re6 | 13.424 | 35 | −350.93970 |  | 0.0362 |
| VASP | r2scan+rvv10 (spin) | 500 | Co4Re12 | 13.424 | 46 | −701.87862 |  | 0.0332 |
| VASP | r2scan+rvv10 (spin) | 600 | Co2Re6 | 13.424 | 50 | −351.08145 | −0.298 | 0.0202 |
| VASP | r2scan+rvv10 (spin) | 600 | Co2Re6 | 13.424 | 50 | −351.08145 | −0.238 | 0.0220 |
| VASP | r2scan+rvv10 (spin) | 500 | Li3Au1 | 15.498 | 8 | −63.04954 |  | 0.0000 |
| VASP | r2scan+rvv10 | 600 | Li3Au1 | 15.122 | 10 | −63.08870 | 0.014 | 0.0000 |
| VASP | r2scan+rvv10 | 600 | Li3Au1 | 15.122 | 72 | −63.06380 | −0.080 | 0.0000 |
| VASP | r2scan+rvv10 (spin) | 500 | Li30Au8 | 16.214 | 3 | −528.86465 |  | 0.0640 |
| VASP | r2scan+rvv10 | 600 | Li30Au8 | 16.251 | 4 | −529.34569 | −0.006 | 0.0126 |
| VASP | r2scan+rvv10 | 600 | Li30Au8 | 16.251 | 10 | −529.28456 | −0.121 | 0.0287 |
| VASP | r2scan+rvv10 (spin) | 500 | Re2 | 14.729 | 24 | −107.68761 |  | 0.0000 |
| VASP | r2scan+rvv10 | 600 | Re2 | 14.607 | 64 | −107.72536 | 0.413 | 0.0000 |
| VASP | r2scan+rvv10 (spin) | 500 | Re2 | 14.607 | 120 | −107.70742 |  | 0.0000 |
| VASP | r2scan+rvv10 | 500 | Re2 | 14.607 | 120 | −107.70742 |  | 0.0000 |
| VASP | r2scan+rvv10 | 600 | Re2 | 14.607 | 280 | −107.72741 | 0.114 | 0.0000 |
| VASP | r2scan+rvv10 (spin) | 500 | Au4Li8 | 15.184 | 12 | −235.22812 |  | 0.0516 |
| VASP | r2scan+rvv10 | 600 | Au4Li8 | 14.967 | 16 | −235.32774 | −0.002 | 0.0177 |
| VASP | r2scan+rvv10 (spin) | 500 | Au4Li8 | 14.967 | 36 | −235.15773 |  | 0.0253 |
| VASP | r2scan+rvv10 | 500 | Au4Li8 | 14.967 | 36 | −235.15773 |  | 0.0251 |
| VASP | r2scan+rvv10 | 600 | Au4Li8 | 14.967 | 54 | −235.21180 | −0.124 | 0.0267 |
